# A search under pressure: Ca2Sn5I2O6

DFT here is VASP in r²SCAN+rVV10.

S80 at 12 GPa, as DFT relaxed it:
Pmmn (origin choice 1); a 10.953, b 12.203, c 3.820, α 90.0, β 90.0, γ 90.0
Ca 4e 0.000 0.142 0.244
Sn 8g 0.844 0.327 0.745
Sn 2b 0.000 0.500 0.016
I 4f 0.328 0.500 0.263
O 4e 0.000 0.230 0.744
O 8g 0.173 0.751 0.249
Ca has 8 I/O at 2.19–3.21 Å; Sn has 2 or 5 I/O at 2.08–3.71 Å.

VASP's OSZICAR for S80 at 12 GPa, and the stress from its OUTCAR, to which the script adds a correction for the finite basis (the Pulay stress):
       N       E                     dE             d eps       ncg     rms          rms(c)
DAV:   1    -0.506291561732E+03   -0.50629E+03   -0.89293E+00 10752   0.384E+01    0.440E+00
DAV:   2    -0.506131808961E+03    0.15975E+00   -0.19813E+00 11112   0.246E+01    0.266E+00
DAV:   3    -0.506127517977E+03    0.42910E-02   -0.63101E-01 10928   0.849E+00    0.235E+00
DAV:   4    -0.506143919844E+03   -0.16402E-01   -0.13933E-01 11024   0.717E+00    0.132E+00
DAV:   5    -0.506143091232E+03    0.82861E-03   -0.35396E-02 10720   0.360E+00    0.119E-01
DAV:   6    -0.506144852769E+03   -0.17615E-02   -0.18963E-02 11000   0.142E+00    0.253E-01
DAV:   7    -0.506145054937E+03   -0.20217E-03   -0.22000E-03 10824   0.487E-01    0.259E-01
DAV:   8    -0.506145384375E+03   -0.32944E-03   -0.65652E-04  9864   0.555E-01    0.397E-01
DAV:   9    -0.506144359502E+03    0.10249E-02   -0.29419E-03  9744   0.130E+00    0.918E-02
DAV:  10    -0.506144461275E+03   -0.10177E-03   -0.16653E-03 10960   0.257E-01    0.133E-01
DAV:  11    -0.506144436316E+03    0.24959E-04   -0.12890E-04  7656   0.126E-01    0.115E-01
DAV:  12    -0.506144389355E+03    0.46961E-04   -0.86642E-06  4664   0.811E-02    0.107E-01
DAV:  13    -0.506144274526E+03    0.11483E-03   -0.40009E-04  7976   0.247E-01    0.428E-02
DAV:  14    -0.506144285419E+03   -0.10893E-04   -0.11206E-04  7288   0.123E-01    0.442E-02
DAV:  15    -0.506144286355E+03   -0.93611E-06   -0.23106E-05  4976   0.620E-02
   1 F= -.50614429E+03 E0= -.50614426E+03  d E =-.514289E-04
  in kB     118.89296   119.78278   121.64316     0.00000     0.00000     0.00000
  external pressure =      120.11 kB  Pullay stress =        0.00 kB

S477 at 12 GPa, as DFT relaxed it:
P1; a 3.891, b 10.972, c 11.918, α 89.5, β 89.9, γ 89.6
Ca 0.251 0.084 0.900
Ca 0.746 0.926 0.090
Ca 0.743 0.915 0.403
Ca 0.239 0.414 0.612
Sn 0.250 0.075 0.591
Sn 0.754 0.570 0.097
Sn 0.752 0.262 0.067
Sn 0.240 0.435 0.892
Sn 0.239 0.746 0.931
Sn 0.753 0.258 0.429
Sn 0.748 0.563 0.416
Sn 0.236 0.742 0.575
Sn 0.455 0.397 0.251
Sn 0.580 0.632 0.757
I 0.235 0.084 0.247
I 0.235 0.751 0.250
I 0.773 0.905 0.756
I 0.748 0.253 0.753
O 0.749 0.100 0.995
O 0.245 0.574 0.020
O 0.742 0.417 0.527
O 0.245 0.907 0.498
O 0.245 0.247 0.499
O 0.241 0.578 0.489
O 0.748 0.088 0.501
O 0.745 0.732 0.502
O 0.245 0.278 0.989
O 0.248 0.909 0.998
O 0.746 0.434 0.967
O 0.750 0.732 0.007
Ca has 6 or 8 I/O at 2.18–3.36 Å; Sn has 1 to 8 I/O at 1.96–3.97 Å.

VASP's OSZICAR for S477 at 12 GPa, and the stress from its OUTCAR, to which the script adds a correction for the finite basis (the Pulay stress):
       N       E                     dE             d eps       ncg     rms          rms(c)
DAV:   1    -0.505440347979E+03   -0.50544E+03   -0.91522E+00 10576   0.433E+01    0.432E+00
DAV:   2    -0.505295102708E+03    0.14525E+00   -0.19262E+00 11064   0.257E+01    0.278E+00
DAV:   3    -0.505290466895E+03    0.46358E-02   -0.58686E-01 11208   0.807E+00    0.252E+00
DAV:   4    -0.505309231753E+03   -0.18765E-01   -0.12964E-01 10856   0.699E+00    0.139E+00
DAV:   5    -0.505307078690E+03    0.21531E-02   -0.37899E-02 10864   0.517E+00    0.133E-01
DAV:   6    -0.505309255712E+03   -0.21770E-02   -0.23348E-02 11040   0.166E+00    0.301E-01
DAV:   7    -0.505309492140E+03   -0.23643E-03   -0.27654E-03 10768   0.557E-01    0.288E-01
DAV:   8    -0.505309595202E+03   -0.10306E-03   -0.50998E-04 10384   0.228E-01    0.317E-01
DAV:   9    -0.505309307464E+03    0.28774E-03   -0.20695E-04  8304   0.288E-01    0.229E-01
DAV:  10    -0.505308924693E+03    0.38277E-03   -0.23444E-03 10048   0.667E-01    0.990E-02
DAV:  11    -0.505308890443E+03    0.34249E-04   -0.63719E-04 10016   0.286E-01    0.965E-02
DAV:  12    -0.505308860155E+03    0.30289E-04   -0.52006E-05  6552   0.726E-02    0.952E-02
DAV:  13    -0.505308794547E+03    0.65608E-04   -0.38066E-05  5904   0.184E-01    0.587E-02
DAV:  14    -0.505308755890E+03    0.38657E-04   -0.28823E-04  8552   0.228E-01    0.463E-02
DAV:  15    -0.505308750995E+03    0.48941E-05   -0.38742E-05  5680   0.134E-01
   1 F= -.50530875E+03 E0= -.50530875E+03  d E =-.198662E-19
  in kB     118.26026   117.89492   117.69857     0.02443     0.02776    -0.05549
  external pressure =      117.95 kB  Pullay stress =        0.00 kB

S600 at 12 GPa, as DFT relaxed it:
P1; a 3.857, b 11.020, c 11.983, α 88.8, β 89.9, γ 89.6
Ca 0.230 0.487 0.656
Ca 0.228 0.492 0.364
Ca 0.733 0.999 0.125
Ca 0.726 0.318 0.831
Sn 0.737 0.989 0.860
Sn 0.728 0.649 0.830
Sn 0.508 0.004 0.495
Sn 0.231 0.835 0.669
Sn 0.725 0.657 0.185
Sn 0.721 0.349 0.167
Sn 0.223 0.848 0.326
Sn 0.227 0.154 0.315
Sn 0.046 0.527 0.014
Sn 0.225 0.146 0.669
I 0.257 0.808 0.008
I 0.236 0.189 0.998
I 0.742 0.664 0.505
I 0.740 0.321 0.502
O 0.729 0.496 0.745
O 0.234 0.985 0.777
O 0.726 0.497 0.276
O 0.229 0.999 0.218
O 0.234 0.672 0.262
O 0.228 0.330 0.246
O 0.731 0.829 0.248
O 0.732 0.174 0.236
O 0.228 0.307 0.740
O 0.235 0.670 0.755
O 0.732 0.134 0.742
O 0.736 0.826 0.755
Ca has 6 or 8 I/O at 2.19–3.30 Å; Sn has 2 to 8 I/O at 1.99–3.84 Å.

VASP's OSZICAR for S600 at 12 GPa, and the stress from its OUTCAR, to which the script adds a correction for the finite basis (the Pulay stress):
       N       E                     dE             d eps       ncg     rms          rms(c)
DAV:   1    -0.510772333501E+03   -0.51077E+03   -0.36599E+01 28160   0.171E+02    0.151E+01
DAV:   2    -0.505102237797E+03    0.56701E+01   -0.14316E+01 28848   0.931E+01    0.459E+00
DAV:   3    -0.505105116323E+03   -0.28785E-02   -0.71594E+00 28864   0.444E+01    0.474E+00
DAV:   4    -0.505164427924E+03   -0.59312E-01   -0.18111E+00 28728   0.250E+01    0.158E+00
DAV:   5    -0.505164648215E+03   -0.22029E-03   -0.26858E-01 28848   0.145E+01    0.961E-01
DAV:   6    -0.505173290002E+03   -0.86418E-02   -0.10541E-01 27752   0.465E+00    0.500E-01
DAV:   7    -0.505175542120E+03   -0.22521E-02   -0.22767E-02 28464   0.167E+00    0.308E-01
DAV:   8    -0.505175534607E+03    0.75124E-05   -0.45562E-03 26632   0.147E+00    0.104E-01
DAV:   9    -0.505175415249E+03    0.11936E-03   -0.14532E-03 27824   0.654E-01    0.530E-02
DAV:  10    -0.505175383402E+03    0.31846E-04   -0.32133E-04 27464   0.350E-01    0.354E-02
DAV:  11    -0.505175311372E+03    0.72030E-04   -0.11881E-04 20352   0.183E-01    0.133E-02
DAV:  12    -0.505175334159E+03   -0.22787E-04   -0.23464E-05 13336   0.114E-01    0.107E-02
DAV:  13    -0.505175321001E+03    0.13158E-04   -0.78069E-06 11944   0.695E-02    0.434E-03
DAV:  14    -0.505175319614E+03    0.13870E-05   -0.60453E-06 11680   0.564E-02
   1 F= -.50517532E+03 E0= -.50517128E+03  d E =-.807579E-02
  in kB     118.12196   117.99623   117.76915    -0.02289     0.06533     0.01312
  external pressure =      117.96 kB  Pullay stress =        0.00 kB

S1 at 12 GPa, as DFT relaxed it:
P-1; a 7.972, b 8.681, c 9.699, α 97.0, β 110.6, γ 116.7
Ca 2i 0.248 0.267 0.387
Ca 1g 0.000 0.500 0.500
Ca 1a 0.000 0.000 0.000
Sn 2i 0.495 0.070 0.292
Sn 2i 0.666 0.344 0.703
Sn 2i 0.523 0.419 0.176
Sn 2i 0.373 0.161 0.839
Sn 2i 0.189 0.737 0.884
I 2i 0.052 0.840 0.442
I 2i 0.918 0.657 0.059
O 2i 0.312 0.170 0.186
O 2i 0.490 0.470 0.636
O 2i 0.098 0.442 0.313
O 2i 0.490 0.179 0.479
O 2i 0.713 0.316 0.284
O 2i 0.117 0.929 0.833
Ca has 6 or 8 I/O at 2.12–3.51 Å; Sn has 1 to 5 I/O at 1.97–3.30 Å.

VASP's OSZICAR for S1 at 12 GPa, and the stress from its OUTCAR, to which the script adds a correction for the finite basis (the Pulay stress):
       N       E                     dE             d eps       ncg     rms          rms(c)
DAV:   1    -0.504401082443E+03   -0.50440E+03   -0.80555E+00 12496   0.348E+01    0.445E+00
DAV:   2    -0.504280657432E+03    0.12043E+00   -0.16540E+00 12936   0.224E+01    0.274E+00
DAV:   3    -0.504292255025E+03   -0.11598E-01   -0.52140E-01 13192   0.769E+00    0.239E+00
DAV:   4    -0.504308858465E+03   -0.16603E-01   -0.11844E-01 13104   0.620E+00    0.131E+00
DAV:   5    -0.504310000221E+03   -0.11418E-02   -0.33026E-02 12968   0.358E+00    0.161E-01
DAV:   6    -0.504311254020E+03   -0.12538E-02   -0.13534E-02 12976   0.128E+00    0.250E-01
DAV:   7    -0.504311394637E+03   -0.14062E-03   -0.16425E-03 13272   0.409E-01    0.241E-01
DAV:   8    -0.504311540233E+03   -0.14560E-03   -0.30095E-04 10400   0.129E-01    0.278E-01
DAV:   9    -0.504310700540E+03    0.83969E-03   -0.12648E-03 11576   0.477E-01    0.757E-02
DAV:  10    -0.504310484870E+03    0.21567E-03   -0.72067E-04  9640   0.205E-01    0.697E-02
DAV:  11    -0.504310450100E+03    0.34770E-04   -0.18711E-04 10488   0.995E-02    0.616E-02
DAV:  12    -0.504310423896E+03    0.26204E-04   -0.76748E-06  5320   0.705E-02    0.472E-02
DAV:  13    -0.504310369625E+03    0.54271E-04   -0.17096E-04  9184   0.155E-01    0.291E-02
DAV:  14    -0.504310364665E+03    0.49600E-05   -0.13525E-05  5216   0.104E-01
   1 F= -.50431036E+03 E0= -.50431036E+03  d E =-.174377E-13
  in kB     121.14902   121.03495   121.19234     0.04045     0.03413     0.08876
  external pressure =      121.13 kB  Pullay stress =        0.00 kB

SnI2 at 12 GPa, as DFT relaxed it:
Pnma; a 8.311, b 3.958, c 10.330, α 90.0, β 90.0, γ 90.0
Sn 4c 0.174 0.750 0.665
I 4c 0.510 0.750 0.339
I 4c 0.166 0.250 0.440
Sn has 8 I at 3.03–3.29 Å.

VASP's OSZICAR for SnI2 at 12 GPa, and the stress from its OUTCAR, to which the script adds a correction for the finite basis (the Pulay stress):
       N       E                     dE             d eps       ncg     rms          rms(c)
DAV:   1    -0.294981527079E+03   -0.29498E+03   -0.37073E+00  4032   0.139E+01    0.399E+00
DAV:   2    -0.295015771989E+03   -0.34245E-01   -0.18804E-01  4296   0.667E+00    0.273E+00
DAV:   3    -0.295031930543E+03   -0.16159E-01   -0.38668E-02  4656   0.142E+00    0.746E-01
DAV:   4    -0.295033457548E+03   -0.15270E-02   -0.63884E-03  3832   0.459E-01    0.111E-01
DAV:   5    -0.295033378876E+03    0.78672E-04   -0.77181E-04  4184   0.192E-01    0.103E-01
DAV:   6    -0.295032906333E+03    0.47254E-03   -0.38427E-04  4208   0.211E-01    0.176E-02
DAV:   7    -0.295032712977E+03    0.19336E-03   -0.66724E-05  3064   0.572E-02    0.196E-02
DAV:   8    -0.295032662618E+03    0.50359E-04   -0.33380E-06  2056   0.421E-02    0.676E-03
DAV:   9    -0.295032573242E+03    0.89376E-04   -0.11383E-05  2368   0.259E-02    0.389E-03
DAV:  10    -0.295032559052E+03    0.14190E-04   -0.17540E-06  1768   0.336E-02    0.192E-03
DAV:  11    -0.295032557724E+03    0.13283E-05   -0.11680E-06  1768   0.223E-02
   1 F= -.29503256E+03 E0= -.29503256E+03  d E =-.166408E-11
  in kB     118.62120   118.38378   118.09024    -0.00000     0.00000     0.00000
  external pressure =      118.37 kB  Pullay stress =        0.00 kB

Sn at 12 GPa, as DFT relaxed it:
I41/amd (origin choice 1); a 5.539, b 5.539, c 3.073, α 90.0, β 90.0, γ 90.0
Sn 4a 0.000 0.000 0.000
Sn has 6 neighbours at 2.87–3.07 Å.

VASP's OSZICAR for Sn at 12 GPa, and the stress from its OUTCAR, to which the script adds a correction for the finite basis (the Pulay stress):
       N       E                     dE             d eps       ncg     rms          rms(c)
DAV:   1    -0.482349569116E+02   -0.48235E+02   -0.84795E-01 25392   0.190E+01    0.995E-01
DAV:   2    -0.482393989232E+02   -0.44420E-02   -0.26064E-02 25712   0.522E+00    0.778E-01
DAV:   3    -0.482440889705E+02   -0.46900E-02   -0.12487E-02 22288   0.336E+00    0.162E-01
DAV:   4    -0.482442185778E+02   -0.12961E-03   -0.97018E-04 23744   0.145E+00    0.540E-02
DAV:   5    -0.482442107165E+02    0.78613E-05   -0.32987E-04 23568   0.157E-01    0.243E-02
DAV:   6    -0.482442062918E+02    0.44247E-05   -0.21248E-05 17528   0.637E-02    0.694E-03
DAV:   7    -0.482441931241E+02    0.13168E-04   -0.21601E-06 16544   0.345E-02    0.147E-03
DAV:   8    -0.482441990923E+02   -0.59682E-05   -0.32626E-07  9688   0.250E-02    0.174E-03
DAV:   9    -0.482441979991E+02    0.10932E-05   -0.19320E-07  9496   0.151E-02    0.251E-04
DAV:  10    -0.482441979893E+02    0.97739E-08   -0.16432E-07  9480   0.156E-02
   1 F= -.48244198E+02 E0= -.48242438E+02  d E =-.352057E-02
  in kB     128.15076   128.15076    87.02624     0.00000     0.00000     0.00000
  external pressure =      114.44 kB  Pullay stress =        0.00 kB

CaSnO3 at 12 GPa, as DFT relaxed it:
Pnma; a 5.580, b 7.701, c 5.368, α 90.0, β 90.0, γ 90.0
Ca 4c 0.059 0.750 0.484
Sn 4a 0.500 0.000 0.500
O 8d 0.302 0.944 0.193
O 4c 0.460 0.750 0.609
Ca has 6 O at 2.25–2.56 Å; Sn has 6 O at 2.03 Å.

VASP's OSZICAR for CaSnO3 at 12 GPa, and the stress from its OUTCAR, to which the script adds a correction for the finite basis (the Pulay stress):
       N       E                     dE             d eps       ncg     rms          rms(c)
DAV:   1    -0.264136152770E+03   -0.26414E+03   -0.48219E+00  7552   0.327E+01    0.442E+00
DAV:   2    -0.264143521339E+03   -0.73686E-02   -0.53224E-01  7920   0.114E+01    0.214E+00
DAV:   3    -0.264145662743E+03   -0.21414E-02   -0.12830E-01  7920   0.545E+00    0.127E+00
DAV:   4    -0.264148205956E+03   -0.25432E-02   -0.26069E-02  7880   0.185E+00    0.830E-01
DAV:   5    -0.264149194003E+03   -0.98805E-03   -0.35687E-03  7920   0.693E-01    0.259E-01
DAV:   6    -0.264148898638E+03    0.29537E-03   -0.10813E-03  7696   0.428E-01    0.196E-01
DAV:   7    -0.264148932236E+03   -0.33598E-04   -0.22733E-04  5752   0.144E-01    0.877E-02
DAV:   8    -0.264148934048E+03   -0.18113E-05   -0.65831E-05  4920   0.106E-01    0.373E-02
DAV:   9    -0.264148935771E+03   -0.17236E-05   -0.30562E-05  4816   0.523E-02
   1 F= -.26414894E+03 E0= -.26414894E+03  d E =-.291702E-13
  in kB     117.65120   117.73805   117.03516     0.00000     0.00000     0.00000
  external pressure =      117.47 kB  Pullay stress =        0.00 kB
